# A search for the first reaction for F1-34: BaSrMo3PbO9

Its self-consistent runs, the preliminary ones and those for corrections included. Energies and band edges depend on the cutoff and k-points, and different programs and functionals share no zero
| Program | Functional | Cutoff (eV) | Cell | Å³/atom | k-points | Energy (eV) | Pressure (GPa) | Largest force (eV/Å) |
| --- | --- | --- | --- | --- | --- | --- | --- | --- |
| VASP | r2scan+rvv10 (spin) | 500 | Ba2Mo2O8 | 16.756 | 8 | −187.63380 |  | 0.0390 |
| VASP | r2scan+rvv10 | 600 | Ba2Mo2O8 | 16.477 | 5 | −187.66086 | −0.050 | 0.0133 |
| VASP | r2scan+rvv10 | 600 | Ba2Mo2O8 | 16.477 | 24 | −187.66140 | −0.041 | 0.0127 |
| VASP | r2scan+rvv10 (spin) | 500 | Sr4Mo20O32 | 11.743 | 6 | −919.89858 |  | 0.4016 |
| VASP | r2scan+rvv10 | 600 | Sr4Mo20O32 | 11.549 | 6 | −920.15971 | 0.028 | 0.0379 |
| VASP | r2scan+rvv10 | 600 | Sr4Mo20O32 | 11.549 | 22 | −920.16149 | 0.002 | 0.0405 |
| VASP | r2scan+rvv10 (spin) | 500 | Sr4Mo20O32 | 11.549 | 9 | −920.11505 |  | 0.0566 |
| VASP | r2scan+rvv10 | 500 | Sr4Mo20O32 | 11.549 | 9 | −920.11506 |  | 0.0590 |
| VASP | r2scan+rvv10 | 600 | Sr4Mo20O32 | 11.549 | 14 | −920.16128 | 0.003 | 0.0406 |
| VASP | r2scan+rvv10 (spin) | 500 | Sr2Mo2O8 | 14.609 | 14 | −172.21588 |  | 0.2178 |
| VASP | r2scan+rvv10 | 600 | Sr2Mo2O8 | 14.387 | 8 | −172.25520 | 0.133 | 0.0395 |
| VASP | r2scan+rvv10 | 600 | Sr2Mo2O8 | 14.387 | 44 | −172.25638 | 0.126 | 0.0397 |
| VASP | r2scan+rvv10 (spin) | 500 | Ge8Mo4 | 15.580 | 12 | −216.30257 |  | 0.1313 |
| VASP | r2scan+rvv10 | 600 | Ge8Mo4 | 15.600 | 15 | −216.37655 | −0.015 | 0.0005 |
| VASP | r2scan+rvv10 (spin) | 500 | Ge8Mo4 | 15.600 | 30 | −216.32414 |  | 0.0240 |
| VASP | r2scan+rvv10 | 500 | Ge8Mo4 | 15.600 | 30 | −216.32414 |  | 0.0239 |
| VASP | r2scan+rvv10 | 600 | Ge8Mo4 | 15.600 | 60 | −216.35669 | −0.087 | 0.0161 |
| VASP | r2scan+rvv10 (spin) | 500 | Mo4O8 | 10.994 | 15 | −178.68753 |  | 0.0828 |
| VASP | r2scan+rvv10 | 600 | Mo4O8 | 10.892 | 26 | −178.70327 | 0.085 | 0.0277 |
| VASP | r2scan+rvv10 (spin) | 500 | Mo4O8 | 10.892 | 33 | −178.69030 |  | 0.0946 |
| VASP | r2scan+rvv10 | 500 | Mo4O8 | 10.892 | 33 | −178.69030 |  | 0.0956 |
| VASP | r2scan+rvv10 (spin) | 500 | Mo4O8 | 10.892 | 33 | −178.69028 |  | 0.0954 |
| VASP | r2scan+rvv10 (spin) | 500 | Mo4O8 | 10.892 | 33 | −178.69031 |  | 0.0968 |
| VASP | r2scan+rvv10 | 600 | Mo4O8 | 10.892 | 108 | −178.70754 | 0.077 | 0.1008 |
| VASP | r2scan+rvv10 (spin) | 500 | Ba3Ge12O27 | 13.409 | 6 | −488.62802 |  | 0.2541 |
| VASP | r2scan+rvv10 | 600 | Ba3Ge12O27 | 13.221 | 6 | −488.76942 | 0.028 | 0.0063 |
| VASP | r2scan+rvv10 | 600 | Ba3Ge12O27 | 13.221 | 11 | −488.77233 | −0.344 | 0.0048 |
| VASP | r2scan+rvv10 (spin) | 500 | Ba3Sr1Mo4O16 | 16.220 | 10 | −367.44227 |  | 0.1132 |
| VASP | r2scan+rvv10 | 600 | Ba3Sr1Mo4O16 | 15.952 | 7 | −367.50173 | −0.049 | 0.0254 |
| VASP | r2scan+rvv10 | 600 | Ba3Sr1Mo4O16 | 15.952 | 36 | −367.50181 | −0.061 | 0.0257 |
